# Thermal expansion and heat capacity: CaAlSClO, polymorph S302

The nominal charges in CaAlSClO are Ca +2, Al +3, S -2, Cl -1 and O -2.

Thermal expansion and heat capacity of polymorph S302, from harmonic phonons in the learned potential
| At 300 K | Value | Error bar | The bar covers |
| --- | --- | --- | --- |
| Volume expansion, first order (10⁻⁶/K) | 44.9 | ±0.2 | supercell, mesh and strain |
| Grüneisen parameter, αBV/Cv | 1.11 | ±0.01 | supercell, mesh and strain |
| Cp (J/(K mol of atoms)) | 20.80 | ±0.01 | supercell, mesh and strain; the expansion's bar |
| Vibrational entropy (J/(K mol of atoms)) | 24.03 | ±0.03 | supercell, mesh and strain |
| Static bulk modulus (GPa) | 42.4 | ±0.1 | supercell, mesh and strain |
| Cp (J/(g K)) | 0.691 | ±0.001 | supercell, mesh and strain; the expansion's bar |
| Debye temperature of the hot limit, from the mean square frequency (K) | 678 | not calculated | nothing |

Linear expansion of S302 at 300 K, to first order (10⁻⁶/K)
| Run | Along a | Along b | Along c | Least principal value | Middle | Greatest |
| --- | --- | --- | --- | --- | --- | --- |
| Main | 12.5 | 35.6 | −8.5 | −8.5 | 17.7 | 35.6 |
| Repeated with other settings | 11.9 | 36.0 | −8.4 | −8.4 | 17.4 | 36.0 |

Against temperature
| T (K) | Volume expansion, first order (10⁻⁶/K) | Volume expansion, quasi-harmonic over volume (10⁻⁶/K) | Cp, first order (J/(g K)) | Bulk modulus, quasi-harmonic over volume (GPa) |
| --- | --- | --- | --- | --- |
| 100 | 28.6 | none | 0.351 | none |
| 200 | 40.7 | none | 0.584 | none |
| 300 | 44.9 | none | 0.691 | none |
| 400 | 46.7 | none | 0.748 | none |
| 600 | 48.2 | none | 0.805 | none |
| 900 | 49.0 | none | 0.843 | none |

Sources of the error bar on the first-order volume expansion of S302, added in quadrature
| Source | Arithmetic | Change (10⁻⁶/K) |
| --- | --- | --- |
| supercell, mesh and strain | 45.09 − 44.86 | 0.23 |

Limits and warnings
No bar covers anharmonicity beyond the quasi-harmonic level or the functional's error.
For S302 the route over volume gave too little to compare with, so the expansion's bar lacks the two theories' difference, which may be its largest part.
For Cl in S302 41% of the rms force isn't harmonic at 600 K, so that element's motion is rough from there.
No separate long-range electric term is added to the phonons, so the splitting of longitudinal from transverse optical modes is missing at Γ and rough near it.
Values above room temperature assume that the phase survives.

Wall time and hardware
The relaxation and the phonons at rest, under strain and at each volume, with their tests, in the learned potential, for S302 (20 atoms in the cell): 9 s on one H100 and 20 CPU cores, both shared with up to five other calculations.
